# Optical properties: NaZn2AsSe, polymorph F3-6

The nominal charges in NaZn2AsSe are Na +1, Zn +2, As -3 and Se -2.

Optical properties of NaZn2AsSe in polymorph F3-6
Structure: F3-6 (Cm), 20 atoms
Method: independent electrons in r²SCAN+rVV10, shifted by 0.36 eV to HSE06's gap
Left out: excitons, local fields (not in the ±; a field response has them), transitions that need a phonon, spin–orbit coupling in the spectrum, bands over 23 eV up
Not converged: absorption just above the edge, and so its onset and a film's efficiency
Not converged with the k-mesh: the permittivity and index
Not converged with the k-mesh: the birefringence


VASP, diagonal of the static dielectric tensor before the shift (principal values and birefringence use the whole tensor)
     E(ev)        X           Y           Z
    0.000000    8.986512    8.986750    6.892979

VASP, HSE06's levels at the band edges (eV)
 k-point     1 :       0.0000    0.0000    0.0000
  band No.  band energies     occupation
    103       2.9322      2.00000
    104       2.9324      2.00000
    105       4.0215      0.00000
    106       4.5695      0.00000

Direct transitions in r²SCAN+rVV10, with oscillator strengths f along x, y, z
lowest: 0.724 eV at Γ, (As p 68%, Zn p 14% and Zn d 14%) → (Zn s 42%, Se s 30% and As s 12%), f = 0.6874, 0.6873, 0.0000

First and highest prominent peaks of the mean ε₂ below 11 eV
1.60 eV: 0.78, As p → Zn s 31% and As p → Se s 18%
3.50 eV: 7.16, Se p → Zn s 24% and As p → Zn s 11%
4.68 eV: 15.41, Se p → Zn s 12% and As p → Zn s 10%

Colour of daylight after 10 µm (CIELAB)
after the shift: L* 0, a* 0, b* 0
with no shift: L* 0, a* 0, b* 0

Values (± is the change between k-meshes, and at least the last digit; the spectrum's two meshes share their count along a₃)
Gap in r²SCAN+rVV10 (eV): 0.72
Gap in HSE06 (eV): 1.09 ± 0.02
Least direct gap after the shift (eV): 1.09 ± 0.02
Gap in HSE06 with r²SCAN's spin–orbit change (eV): 1.00 ± 0.02
Mean electronic permittivity after the shift: 7.68 ± 0.87
Most that the missing bands could add to it, by the sum rule: 0.79
Mean permittivity with no shift: 8.28
Mean index at 1550 nm: 2.825 ± 0.175
Birefringence at 1550 nm without local fields: 0.375 ± 0.251
Energy at which absorption first reaches 1 per µm (eV): 1.46 ± 0.37
Absorption 0.5 eV above the least direct gap (1/µm): 3.1 ± 3.4
Exciton's binding in the hydrogen model (meV): 21
Exciton's radius in the hydrogen model (Å): 44.0
Ideal solar efficiency of a 500 nm film (%): 21.9 ± 3.3
Solar limit of a perfect absorber with the same gap (%): 32.6 ± 0.5



Wall time and hardware
Rough PBE steps, only to start the orbitals (for the spectrum), in VASP at 600 eV, 20 atoms of F3-6 (Cm), 25 k-points, 125 bands: 72 s on 60 CPU cores (Intel(R) Xeon(R) Processor)
r²SCAN+rVV10, self-consistent (for the spectrum), in VASP at 600 eV, 20 atoms of F3-6 (Cm), 25 k-points, 125 bands: 187 s on 60 CPU cores (Intel(R) Xeon(R) Processor)
r²SCAN+rVV10, dielectric function at the held density (for the spectrum), in VASP at 600 eV, 20 atoms of F3-6 (Cm), 20 k-points, 240 bands: 180 s on 60 CPU cores (Intel(R) Xeon(R) Processor)
r²SCAN+rVV10, dielectric function at the held density (for the spectrum), in VASP at 600 eV, 20 atoms of F3-6 (Cm), 41 k-points, 240 bands: 530 s on 60 CPU cores (Intel(R) Xeon(R) Processor)
r²SCAN+rVV10, dipoles at single k-points at the held density (for the spectrum), in VASP at 600 eV, 20 atoms of F3-6 (Cm), 1 k-point, 180 bands: 24 s on 60 CPU cores (Intel(R) Xeon(R) Processor)
Rough PBE steps, only to start the orbitals (for HSE06's gap), in VASP at 500 eV, 20 atoms of F3-6 (Cm), 13 k-points, 125 bands: 47 s on 60 CPU cores (Intel(R) Xeon(R) Processor)
r²SCAN, self-consistent (for HSE06's gap), in VASP at 500 eV, 20 atoms of F3-6 (Cm), 13 k-points, 125 bands: 100 s on 60 CPU cores (Intel(R) Xeon(R) Processor)
r²SCAN, continued with the band edges' points (for HSE06's gap), in VASP at 500 eV, 20 atoms of F3-6 (Cm), 13 k-points, 122 bands: 92 s on 60 CPU cores (Intel(R) Xeon(R) Processor)
HSE06, self-consistent from converged r²SCAN orbitals (for HSE06's gap), in VASP at 500 eV, 20 atoms of F3-6 (Cm), 13 k-points, 120 bands: 4579 s on 60 CPU cores (Intel(R) Xeon(R) Processor)
Rough PBE steps, only to start the orbitals (for the error bar of HSE06's gap), in VASP at 500 eV, 20 atoms of F3-6 (Cm), 10 k-points, 125 bands: 17 s on 60 CPU cores (Intel(R) Xeon(R) Processor)
r²SCAN, self-consistent (for the error bar of HSE06's gap), in VASP at 500 eV, 20 atoms of F3-6 (Cm), 10 k-points, 125 bands: 40 s on 60 CPU cores (Intel(R) Xeon(R) Processor)
r²SCAN, continued with the band edges' points (for the error bar of HSE06's gap), in VASP at 500 eV, 20 atoms of F3-6 (Cm), 10 k-points, 123 bands: 39 s on 60 CPU cores (Intel(R) Xeon(R) Processor)
HSE06, self-consistent from converged r²SCAN orbitals (for the error bar of HSE06's gap), in VASP at 500 eV, 20 atoms of F3-6 (Cm), 10 k-points, 120 bands: 1383 s on 60 CPU cores (Intel(R) Xeon(R) Processor)
Rough PBE steps, only to start the orbitals (for the spin–orbit change), in VASP at 500 eV, 20 atoms of F3-6 (Cm), 10 k-points, 125 bands: 20 s on 60 CPU cores (Intel(R) Xeon(R) Processor)
r²SCAN, self-consistent (for the spin–orbit change), in VASP at 500 eV, 20 atoms of F3-6 (Cm), 10 k-points, 125 bands: 45 s on 60 CPU cores (Intel(R) Xeon(R) Processor)
r²SCAN, continued with the band edges' points (for the spin–orbit change), in VASP at 500 eV, 20 atoms of F3-6 (Cm), 10 k-points, 123 bands: 44 s on 60 CPU cores (Intel(R) Xeon(R) Processor)
Rough PBE steps, only to start the orbitals of spinors (for the spin–orbit change), in VASP at 500 eV, 20 atoms of F3-6 (Cm), 16 k-points, 255 bands: 141 s on 60 CPU cores (Intel(R) Xeon(R) Processor)
r²SCAN with spin–orbit coupling, self-consistent (for the spin–orbit change), in VASP at 500 eV, 20 atoms of F3-6 (Cm), 16 k-points, 255 bands: 325 s on 60 CPU cores (Intel(R) Xeon(R) Processor)
r²SCAN with spin–orbit coupling, continued with the band edges' points (for the spin–orbit change), in VASP at 500 eV, 20 atoms of F3-6 (Cm), 16 k-points, 255 bands: 280 s on 60 CPU cores (Intel(R) Xeon(R) Processor)

Further known sources of error: the limited number of empty bands.
